# Phonons of CrBr3 in DFT: Li2Cr2AsBr5

Calculated with VASP (r²SCAN+rVV10) and phonopy.

## The displacements

| Run | Atom | Displacement (Å) | Energy above the undisplaced cell (meV) | Restoring force over displacement (eV/Å²) | Electronic steps |
| --- | --- | --- | --- | --- | --- |
| 1 | Cr 1 | 0.0000 0.0102 −0.0172 | 2.24 | 11.126 | 24 |
| 2 | Br 17 | −0.0100 0.0173 0.0000 | 1.07 | 4.075 | 22 |
| 3 | Br 17 | 0.0100 0.0173 0.0000 | 1.37 | 6.258 | 22 |
| 4 | Br 17 | 0.0000 0.0102 −0.0172 | 1.73 | 7.608 | 22 |
| 5 | Cr 1 | −0.0000 −0.0102 0.0172 | 2.13 | 11.208 | 22 |
| 6 | Br 17 | 0.0100 −0.0173 0.0000 | 0.50 | 4.040 | 24 |
| 7 | Br 17 | −0.0100 −0.0173 0.0000 | 1.03 | 6.023 | 22 |
| 8 | Br 17 | −0.0000 −0.0102 0.0172 | 1.19 | 7.280 | 22 |

## The run that the report quotes

```
DAV:  16    -0.959823793706E+03    0.28403E-04   -0.42659E-04  2480   0.133E-01    0.112E-01
DAV:  17    -0.959823730904E+03    0.62802E-04   -0.21107E-04  2488   0.957E-02    0.353E-02
DAV:  18    -0.959823764245E+03   -0.33341E-04   -0.87036E-05  2376   0.535E-02    0.113E-02
DAV:  19    -0.959823771869E+03   -0.76243E-05   -0.50292E-06  1256   0.187E-02    0.619E-03
DAV:  20    -0.959823781562E+03   -0.96929E-05   -0.38568E-06  1208   0.158E-02    0.265E-03
DAV:  21    -0.959823779482E+03    0.20807E-05   -0.23723E-06  1056   0.171E-02    0.169E-03
DAV:  22    -0.959823779027E+03    0.45504E-06   -0.22628E-06  1008   0.162E-02
   1 F= -.95982378E+03 E0= -.95982378E+03  d E =-.878813E-20  mag=    47.9999
```

```
  FREE ENERGIE OF THE ION-ELECTRON SYSTEM (eV)
  ---------------------------------------------------
  free  energy   TOTEN  =      -959.82377903 eV

  energy  without entropy=     -959.82377903  energy(sigma->0) =     -959.82377903
 POSITION                                       TOTAL-FORCE (eV/Angst)
 -----------------------------------------------------------------------------------
      0.00000     25.56644     -9.16159         0.000266      0.116683     -0.188408
     -0.00000     14.61525     -9.17877         0.000343     -0.001027      0.000389
      3.16430     20.09597     -9.17877         0.001752     -0.004206      0.000570
     -3.16430     20.09597     -9.17877        -0.002021     -0.004420      0.000646
     -3.16430     16.44216     -3.05681         0.000621     -0.001281      0.003554
      3.16429     16.44216     -3.05681        -0.000758      0.000614      0.003060
     -0.00000     10.96144     -3.05681         0.000221     -0.001870      0.002719
     -0.00000     21.92288     -3.05681         0.000261     -0.003377      0.004889
      0.00000      7.30762     -9.18710         0.009626     -0.014009     -0.018913
      0.00001     18.26906     -9.18710        -0.000466      0.001849     -0.005221
     -3.16429     12.78834     -9.18710         0.003094     -0.007533     -0.013673
      3.16430     12.78834     -9.18710        -0.013256      0.009285     -0.023822
      3.16430      9.13453     -3.06515         0.000226      0.001373     -0.001862
     -3.16429      9.13453     -3.06515        -0.000412      0.001545     -0.001647
      0.00000     14.61525     -3.06515        -0.000333      0.001848     -0.002391
      0.00000      3.65381     -3.06515         0.000125      0.001902     -0.001730
     -4.28143     18.36743     -7.74925         0.007463     -0.010959      0.007520
      2.04716     18.36743     -7.74925         0.006689     -0.012073      0.006519
     -1.11714     12.88671     -7.74925         0.005195     -0.011751      0.007085
     -1.11714     23.84815     -7.74925        -0.010742     -0.063467      0.061466
     -1.11714     20.19434     -1.62730         0.006208     -0.011385      0.005878
     -1.11714      9.23290     -1.62730         0.006294     -0.011838      0.006299
      2.04716     14.71362     -1.62730         0.006249     -0.011887      0.006784
     -4.28143     14.71362     -1.62730         0.006161     -0.012045      0.006286
      5.39020     16.44700     -7.74925        -0.020510     -0.000754      0.028807
     -0.93839     16.44700     -7.74925        -0.014059     -0.000237      0.007074
      2.22590     21.92772     -7.74925        -0.013956      0.001620      0.007682
      2.22590     10.96628     -7.74925        -0.012603      0.001420      0.008489
      2.22590      7.31246     -1.62730        -0.013274      0.000208      0.006332
      2.22590     18.27390     -1.62730        -0.013257     -0.000148      0.006088
     -0.93839     12.79318     -1.62730        -0.013512      0.000560      0.006301
      5.39020     12.79318     -1.62730        -0.013418      0.000667      0.006273
     -4.27305     14.51205     -7.74925         0.034197      0.008370      0.042685
      2.05554     14.51205     -7.74925         0.007825      0.011350      0.007748
     -1.10876      9.03133     -7.74925         0.005285      0.012424      0.008236
     -1.10876     19.99277     -7.74925         0.007642      0.011730      0.007311
     -1.10876     16.33896     -1.62730         0.007180      0.011033      0.006095
     -1.10876      5.37752     -1.62730         0.007494      0.011195      0.006294
      2.05554     10.85824     -1.62730         0.007091      0.011437      0.006414
     -4.27305     10.85824     -1.62730         0.006771      0.010988      0.005593
     -5.39019     16.43732    -10.61662        -0.013070     -0.040015      0.044633
      0.93840     16.43732    -10.61662         0.013334     -0.000430     -0.005586
     -2.22590     10.95660    -10.61662         0.013824      0.000934     -0.004885
     -2.22590     21.91804    -10.61662         0.014059      0.000583     -0.005185
     -2.22590     18.26423     -4.49466         0.013690     -0.000588     -0.006626
     -2.22590      7.30279     -4.49466         0.013664     -0.000421     -0.006459
      0.93840     12.78351     -4.49466         0.013665     -0.000299     -0.006634
     -5.39020     12.78351     -4.49466         0.014296      0.000193     -0.007446
      4.27306     18.37227    -10.61662        -0.008530     -0.009966     -0.004779
     -2.05553     18.37227    -10.61662        -0.006570     -0.011091     -0.005165
      1.10876     23.85299    -10.61662        -0.009472     -0.009936      0.015626
      1.10876     12.89155    -10.61662        -0.006852     -0.012225     -0.004052
      1.10876      9.23774     -4.49466        -0.007578     -0.011220     -0.006698
      1.10876     20.19918     -4.49466        -0.007281     -0.011392     -0.006610
     -2.05553     14.71846     -4.49466        -0.007281     -0.011601     -0.006616
      4.27306     14.71846     -4.49466        -0.007068     -0.012239     -0.006826
      4.28144     14.51689    -10.61662         0.020131     -0.000662      0.032449
     -2.04715     14.51689    -10.61662        -0.006845      0.011838     -0.004835
      1.11714     19.99761    -10.61662        -0.006716      0.011491     -0.005656
      1.11714      9.03617    -10.61662        -0.005274      0.014219     -0.005174
      1.11714      5.38236     -4.49466        -0.006727      0.012348     -0.006907
      1.11714     16.34380     -4.49466        -0.006418      0.011993     -0.006502
     -2.04716     10.86308     -4.49466        -0.006206      0.012078     -0.006475
      4.28144     10.86308     -4.49466        -0.006478      0.012576     -0.007012
 -----------------------------------------------------------------------------------
    total drift:                               -0.001118     -0.000668      0.001727
```

## Frequencies at the wave vectors that the supercell holds, in THz

(0.000, 0.000, 0.500): 0.65 0.65 1.28 2.22 2.22 2.44 3.17 3.29 3.29 3.52 4.22 4.22 4.48 4.48 4.75 4.75 5.35 5.45 7.02 7.52 7.52 8.21 8.21 9.40

(0.000, 0.500, 0.000): 1.18 1.61 1.63 2.30 2.64 2.73 2.77 2.85 3.21 3.33 3.71 4.29 4.45 4.56 4.79 4.81 5.35 5.46 7.09 7.53 7.98 8.41 8.76 8.76

(0.000, 0.500, 0.500): 1.21 1.63 1.70 2.32 2.70 2.76 2.78 3.01 3.15 3.28 3.61 4.22 4.44 4.57 4.80 4.86 5.33 5.42 7.10 7.58 7.85 8.47 8.67 8.80

Further known sources of error: the electrons' incomplete convergence.
